# Carrier masses: TbPrHf2F14, polymorph F2

The nominal charges in TbPrHf2F14 are Tb +3, Pr +3, Hf +4 and F -1.

Band edges (VASP, r²SCAN without spin–orbit coupling; interpolated by BoltzTraP2)
| State | Share that it stands for at 300 K | k-points | Valence top (eV) | Conduction bottom (eV) | Gap (eV) | Fit's miss at held-out points (meV) |
| --- | --- | --- | --- | --- | --- | --- |
| S18 | 0.72 | 150 | −1.247 | 6.458 | 7.704 | 0.8 |

Effective masses at 300 K and a net doping of 10¹⁷ per cm³, in mₑ (BoltzTraP2; the conductivity mass is the harmonic mean of three perpendicular axes; k and [u v w], a lattice direction within 8°, refer to the cell that was run, which may be oblique and unlike the conventional one, and directions in round brackets are Cartesian in its frame; ± is the largest change with a tenth of the k-points left out)
| State | Carriers | Edge's character in the run that relaxed the cell | Edge at k | Valleys there, with spin | Band's width (eV) | Conductivity mass | Lightest | Heaviest | Density-of-states mass |
| --- | --- | --- | --- | --- | --- | --- | --- | --- | --- |
| S18 | holes | F p 99% | (0.5, 0, 0.5) | 2 (this point's 2 copies count as 1, since barriers of under 15 meV part them) | 0.06 | over 30 | over 30 along [−1 0 0] | over 30 along (0.90, 0.00, −0.44) | flat |
| S18 | electrons | Hf d 57%, Pr d 26% | (0, 0, 0) | 2 | 0.32 | 6.61 ± 0.01 | 3.0 along [−1 0 0] | 19 along (0.48, 0.00, 0.87) | 5.2 |

The undoped crystal, with the gap for atoms at rest as these bands have it
| State | T (K) | Gap (eV) | N_c (per cm³) | N_v (per cm³) | Carriers of each kind (per cm³) |
| --- | --- | --- | --- | --- | --- |
| S18 | 300 | 7.70 | 3.0×10²⁰ | 2.3×10²¹ | 1.6×10⁻⁴⁴ |
| S18 | 600 | 7.70 | 7.7×10²⁰ | 5.1×10²¹ | 8.7×10⁻¹² |
| S18 | 900 | 7.70 | 1.4×10²¹ | 8.3×10²¹ | 0.91 |

No mobility from the Boltzmann equation
For holes: The holes' conductivity mass is over 3 electron masses, so they would go only about an atomic spacing between collisions, and band transport doesn't describe them.
For electrons: The electrons' conductivity mass is over 3 electron masses, so they would go only about an atomic spacing between collisions, and band transport doesn't describe them.

Wall time and hardware
VASP, r²SCAN, the density and the bands at 150 k-points, with their fit; 36 atoms; 34 minutes on 60 CPUs
BoltzTraP2, four fits of the bands with their transport sums; 36 atoms; 40 s on 4 CPUs (Intel Xeon @ 2.80GHz)
BoltzTraP2, one fit with the sums for the Hall factor; 36 atoms; 34 s on 16 CPUs (AMD EPYC)
